# Phonons of Si in DFT: Sc2Ti3Si3H30

Calculated with VASP (r²SCAN+rVV10) and phonopy.

## The displacements

| Run | Atom | Displacement (Å) | Energy above the undisplaced cell (meV) | Restoring force over displacement (eV/Å²) | Electronic steps |
| --- | --- | --- | --- | --- | --- |
| 1 | Si 1 | 0.0107 0.0053 0.0160 | 2.75 | 13.700 | 7 |
| 2 | Si 1 | −0.0107 −0.0053 −0.0160 | 2.81 | 14.163 | 7 |

## The run that the report quotes

```
DAV:   1    -0.347995177250E+03   -0.34800E+03   -0.66252E+00  2012   0.811E+00    0.110E+01
DAV:   2    -0.348006112595E+03   -0.10935E-01   -0.62966E-02  2344   0.760E-01    0.727E+00
DAV:   3    -0.348003919310E+03    0.21933E-02   -0.60697E-03  2140   0.223E-01    0.123E+00
DAV:   4    -0.348004657348E+03   -0.73804E-03   -0.28014E-04  2352   0.515E-02    0.625E-02
DAV:   5    -0.348004654168E+03    0.31802E-05   -0.24711E-05  2180   0.147E-02    0.950E-03
DAV:   6    -0.348004657413E+03   -0.32450E-05   -0.18920E-06  1512   0.380E-03    0.564E-03
DAV:   7    -0.348004657015E+03    0.39839E-06   -0.44427E-07  1208   0.185E-03
   1 F= -.34800466E+03 E0= -.34800466E+03  d E =-.252604E-18
```

```
  FREE ENERGIE OF THE ION-ELECTRON SYSTEM (eV)
  ---------------------------------------------------
  free  energy   TOTEN  =      -348.00465701 eV

  energy  without entropy=     -348.00465701  energy(sigma->0) =     -348.00465701
 POSITION                                       TOTAL-FORCE (eV/Angst)
 -----------------------------------------------------------------------------------
     -1.36843      6.78336     12.20363         0.151855      0.080277      0.225283
     -6.78870      6.78870      6.78870         0.007609     -0.004863     -0.005880
     -6.78870      9.50418      9.50418         0.001568     -0.001324     -0.001322
     -1.35774      9.50418      4.07322         0.002764      0.000587      0.002592
     -1.35774      1.35774      1.35774         0.001227      0.000875     -0.000747
     -1.35774      4.07322      4.07322        -0.000289     -0.000271     -0.000807
     -4.07322      4.07322      6.78870        -0.006187      0.005673     -0.005867
     -4.07322      6.78870      9.50418        -0.005096     -0.000582     -0.004766
     -4.07322      9.50418     12.21966        -0.002697      0.003055      0.007584
     -4.07322      6.78870     -1.35774        -0.000556     -0.000241     -0.000366
      1.35774      1.35774      4.07322        -0.002219     -0.001417      0.004390
      1.35774      4.07322      6.78870         0.000098      0.001280     -0.000243
     -1.35774      4.07322      9.50418         0.001907     -0.001408     -0.003327
      1.35774      4.07322     12.21966         0.001055     -0.000653      0.006306
     -6.78870      9.50418      4.07322         0.000013     -0.000513     -0.000556
     -4.07322      6.78870      4.07322        -0.005990     -0.005106      0.008153
     -4.07322      9.50418      6.78870        -0.000567     -0.000024     -0.000455
     -1.35774      6.78870      6.78870         0.000360      0.000106      0.000071
     -1.35774      9.50418      9.50418         0.006787      0.003200     -0.000942
      1.35774      6.78870      9.50418         0.001328      0.002509     -0.001450
     -2.71548      5.43096     10.86192        -0.087694     -0.082812     -0.092903
     -2.71548      8.14644     13.57741         0.012242     -0.030053     -0.041795
     -2.71548      5.43096     -0.00000        -0.002255     -0.002556     -0.001448
     -2.71548      8.14644      2.71548        -0.000817     -0.001567     -0.002919
      2.71548      2.71548      8.14644        -0.000294     -0.000311     -0.000854
     -2.71548      2.71548      2.71548        -0.000423     -0.000617     -0.000136
      0.00000      5.43096     13.57740        -0.059657      0.040866     -0.066100
     -5.43096      5.43096      8.14644        -0.000676      0.000726     -0.000076
      0.00000      5.43096      2.71548         0.000556      0.000401      0.001481
     -0.00000      8.14644      5.43096        -0.002156      0.001116     -0.002734
     -5.43096      8.14644      0.00000        -0.001564      0.001707     -0.002551
      0.00000      2.71548      5.43096         0.000106      0.001222      0.000887
     -2.71548      2.71548      8.14644        -0.001450     -0.002775     -0.000859
     -5.43096     10.86192      8.14644         0.000453     -0.000169      0.000947
     -2.71548     10.86192     10.86192        -0.000046     -0.001163     -0.002496
     -5.43096      5.43096      2.71548        -0.011449     -0.006110     -0.017556
     -5.43096      8.14644      5.43096         0.000277      0.000578      0.000531
     -2.71548      5.43096      5.43096         0.001070     -0.000040      0.000661
     -2.71548      8.14644      8.14644         0.001042      0.000074     -0.000093
      0.00000      5.43096      8.14644        -0.000234      0.000325      0.000362
 -----------------------------------------------------------------------------------
    total drift:                                0.000017      0.000000     -0.000022
```

## Frequencies at the wave vectors that the supercell holds, in THz

(0.300, −0.150, −0.050): 3.96 4.77 9.21 13.26 14.67 14.81

(−0.000, 0.500, 0.500): 4.55 4.55 12.51 12.51 13.98 13.98

(0.200, −0.100, 0.300): 4.66 4.93 8.45 13.75 14.36 14.57

(0.400, −0.200, −0.400): 5.72 6.32 9.83 11.99 14.18 14.30

(0.500, −0.250, 0.250): 6.39 6.39 10.78 10.78 14.15 14.15
